# A search for hops corrected by DFT for S2: ErAs3O9

Its self-consistent runs
| Program | Functional | Cutoff (eV) | Cell | Å³/atom | k-points | Energy (eV) | Pressure (GPa) | Largest force (eV/Å) |
| --- | --- | --- | --- | --- | --- | --- | --- | --- |
| VASP | r2scan+rvv10 (4f in the core, charge -3) | 600 | Er5As18O54 | 11.470 | 1 | −862.28774 | 4.549 | 1.9279 |
| VASP | r2scan+rvv10 (4f in the core, charge -3) | 600 | Er5As18O54 | 11.470 | 1 | −862.06564 | 5.251 | 3.1135 |
| VASP | r2scan+rvv10 (4f in the core, charge -3) | 600 | Er5As18O54 | 11.470 | 1 | −862.09282 | 5.218 | 3.2961 |
| VASP | r2scan+rvv10 (4f in the core, charge -3) | 600 | Er5As18O54 | 11.470 | 1 | −862.41973 | 5.011 | 2.2100 |
| VASP | r2scan+rvv10 (4f in the core, charge -3) | 600 | Er5As18O54 | 11.470 | 1 | −862.43511 | 4.771 | 1.7130 |
| VASP | r2scan+rvv10 (4f in the core, charge -3) | 600 | Er5As18O54 | 11.470 | 1 | −862.42209 | 4.978 | 1.9648 |
| VASP | r2scan+rvv10 (4f in the core, charge -3) | 600 | Er5As18O54 | 11.470 | 1 | −862.32930 | 5.206 | 2.5240 |
| VASP | r2scan+rvv10 (4f in the core, charge -3) | 600 | Er5As18O54 | 11.470 | 1 | −862.67851 | 4.926 | 0.7702 |
| VASP | r2scan+rvv10 (4f in the core, charge -3) | 600 | Er5As18O54 | 11.470 | 1 | −862.63220 | 4.927 | 1.3499 |
| VASP | r2scan+rvv10 (4f in the core, charge -3) | 600 | Er5As18O54 | 11.470 | 1 | −862.70826 | 4.968 | 0.1994 |
| VASP | r2scan+rvv10 (4f in the core, charge -3) | 600 | Er5As18O54 | 11.470 | 1 | −858.38593 | 5.589 | 4.4244 |
| VASP | r2scan+rvv10 (4f in the core, charge -3) | 600 | Er5As18O54 | 11.470 | 1 | −858.92952 | 5.690 | 3.2812 |
| VASP | r2scan+rvv10 (4f in the core, charge -3) | 600 | Er5As18O54 | 11.470 | 1 | −858.67306 | 6.419 | 6.4126 |
| VASP | r2scan+rvv10 (4f in the core, charge -3) | 600 | Er5As18O54 | 11.470 | 1 | −859.30607 | 6.558 | 1.7304 |
| VASP | r2scan+rvv10 (4f in the core, charge -3) | 600 | Er5As18O54 | 11.470 | 1 | −859.16912 | 6.600 | 2.9705 |
| VASP | r2scan+rvv10 (4f in the core, charge -3) | 600 | Er5As18O54 | 11.470 | 1 | −859.51055 | 6.391 | 1.1833 |
| VASP | r2scan+rvv10 (4f in the core, charge -3) | 600 | Er5As18O54 | 11.470 | 1 | −858.81188 | 6.698 | 5.3867 |
| VASP | r2scan+rvv10 (4f in the core, charge -3) | 600 | Er5As18O54 | 11.470 | 1 | −859.58914 | 6.539 | 0.4917 |
| VASP | r2scan+rvv10 (4f in the core, charge -3) | 600 | Er5As18O54 | 11.470 | 1 | −859.56234 | 6.531 | 0.9191 |
| VASP | r2scan+rvv10 (4f in the core, charge -3) | 600 | Er5As18O54 | 11.470 | 1 | −859.61383 | 6.521 | 0.2638 |
| VASP | r2scan+rvv10 (4f in the core, charge -3) | 600 | Er5As18O54 | 11.470 | 1 | −859.60588 | 6.495 | 0.9037 |
